# Phonons of F1-1 in DFT: Ba12Mg7Be2As6Cl24

Calculated with VASP (r²SCAN+rVV10) and phonopy.

## The displacements

| Run | Atom | Displacement (Å) | Energy above the undisplaced cell (meV) | Restoring force over displacement (eV/Å²) | Electronic steps |
| --- | --- | --- | --- | --- | --- |
| 1 | Be 1 | 0.0200 −0.0000 0.0000 | 1.23 | 7.015 | 10 |
| 2 | Be 1 | 0.0002 0.0200 −0.0000 | 2.13 | 9.578 | 10 |
| 3 | Be 1 | 0.0011 0.0002 0.0200 | 0.93 | 5.031 | 10 |
| 4 | Be 2 | 0.0200 −0.0000 0.0000 | 1.42 | 7.050 | 12 |
| 5 | Be 2 | 0.0002 0.0200 −0.0000 | 2.17 | 11.102 | 11 |
| 6 | Be 2 | 0.0011 0.0002 0.0200 | 0.97 | 4.448 | 11 |
| 7 | Mg 3 | 0.0200 −0.0000 0.0000 | 0.96 | 4.936 | 11 |
| 8 | Mg 3 | 0.0002 0.0200 −0.0000 | 0.90 | 4.610 | 11 |
| 9 | Mg 3 | 0.0011 0.0002 0.0200 | 1.69 | 8.758 | 11 |
| 10 | Mg 4 | 0.0200 −0.0000 0.0000 | 1.25 | 6.341 | 11 |
| 11 | Mg 4 | 0.0002 0.0200 −0.0000 | 1.06 | 5.249 | 11 |
| 12 | Mg 4 | 0.0011 0.0002 0.0200 | 0.98 | 4.893 | 12 |
| 13 | Mg 5 | 0.0200 −0.0000 0.0000 | 0.93 | 4.667 | 11 |
| 14 | Mg 5 | 0.0002 0.0200 −0.0000 | 1.21 | 6.673 | 11 |
| 15 | Mg 5 | 0.0011 0.0002 0.0200 | 1.44 | 7.344 | 11 |
| 16 | Mg 6 | 0.0200 −0.0000 0.0000 | 0.97 | 5.119 | 11 |
| 17 | Mg 6 | 0.0002 0.0200 −0.0000 | 1.04 | 5.136 | 12 |
| 18 | Mg 6 | 0.0011 0.0002 0.0200 | 1.58 | 8.011 | 11 |
| 19 | Mg 7 | 0.0200 −0.0000 0.0000 | 1.44 | 6.564 | 11 |
| 20 | Mg 7 | 0.0002 0.0200 −0.0000 | 0.81 | 4.642 | 11 |
| 21 | Mg 7 | 0.0011 0.0002 0.0200 | 1.33 | 6.024 | 11 |
| 22 | Mg 8 | 0.0200 −0.0000 0.0000 | 1.00 | 4.785 | 11 |
| 23 | Mg 8 | 0.0002 0.0200 −0.0000 | 1.29 | 6.404 | 11 |
| 24 | Mg 8 | 0.0011 0.0002 0.0200 | 1.38 | 6.780 | 11 |
| 25 | Mg 9 | 0.0200 −0.0000 0.0000 | 1.03 | 5.219 | 12 |
| 26 | Mg 9 | 0.0002 0.0200 −0.0000 | 1.26 | 5.808 | 11 |
| 27 | Mg 9 | 0.0011 0.0002 0.0200 | 1.38 | 7.094 | 11 |
| 28 | Cl 10 | 0.0200 −0.0000 0.0000 | 0.52 | 2.683 | 11 |
| 29 | Cl 10 | 0.0002 0.0200 −0.0000 | 0.55 | 2.889 | 11 |
| 30 | Cl 10 | 0.0011 0.0002 0.0200 | 0.71 | 3.650 | 11 |
| 31 | Cl 11 | 0.0200 −0.0000 0.0000 | 0.54 | 2.684 | 10 |
| 32 | Cl 11 | 0.0002 0.0200 −0.0000 | 0.65 | 3.130 | 11 |
| 33 | Cl 11 | 0.0011 0.0002 0.0200 | 0.40 | 2.001 | 11 |
| 34 | Cl 12 | 0.0200 −0.0000 0.0000 | 0.57 | 2.910 | 11 |
| 35 | Cl 12 | 0.0002 0.0200 −0.0000 | 0.57 | 2.866 | 11 |
| 36 | Cl 12 | 0.0011 0.0002 0.0200 | 0.45 | 2.231 | 11 |
| 37 | Cl 13 | 0.0200 −0.0000 0.0000 | 0.59 | 2.995 | 11 |
| 38 | Cl 13 | 0.0002 0.0200 −0.0000 | 0.54 | 2.701 | 11 |
| 39 | Cl 13 | 0.0011 0.0002 0.0200 | 0.67 | 3.359 | 11 |
| 40 | Cl 14 | 0.0200 −0.0000 0.0000 | 0.57 | 2.891 | 10 |
| 41 | Cl 14 | 0.0002 0.0200 −0.0000 | 0.62 | 2.987 | 11 |
| 42 | Cl 14 | 0.0011 0.0002 0.0200 | 0.49 | 2.372 | 11 |
| 43 | Cl 15 | 0.0200 −0.0000 0.0000 | 0.72 | 3.600 | 10 |
| 44 | Cl 15 | 0.0002 0.0200 −0.0000 | 0.58 | 2.907 | 11 |
| 45 | Cl 15 | 0.0011 0.0002 0.0200 | 0.72 | 3.514 | 11 |
| 46 | Cl 16 | 0.0200 −0.0000 0.0000 | 0.56 | 2.986 | 11 |
| 47 | Cl 16 | 0.0002 0.0200 −0.0000 | 0.56 | 2.785 | 11 |
| 48 | Cl 16 | 0.0011 0.0002 0.0200 | 1.05 | 5.029 | 11 |
| 49 | Cl 17 | 0.0200 −0.0000 0.0000 | 0.61 | 2.915 | 11 |
| 50 | Cl 17 | 0.0002 0.0200 −0.0000 | 0.40 | 1.992 | 11 |
| 51 | Cl 17 | 0.0011 0.0002 0.0200 | 1.13 | 5.734 | 11 |
| 52 | Cl 18 | 0.0200 −0.0000 0.0000 | 0.67 | 3.293 | 11 |
| 53 | Cl 18 | 0.0002 0.0200 −0.0000 | 0.62 | 3.116 | 11 |
| 54 | Cl 18 | 0.0011 0.0002 0.0200 | 0.73 | 3.694 | 11 |
| 55 | Cl 19 | 0.0200 −0.0000 0.0000 | 0.20 | 1.037 | 11 |
| 56 | Cl 19 | 0.0002 0.0200 −0.0000 | 0.45 | 2.237 | 11 |
| 57 | Cl 19 | 0.0011 0.0002 0.0200 | 1.29 | 6.467 | 11 |
| 58 | Cl 20 | 0.0200 −0.0000 0.0000 | 0.62 | 3.037 | 11 |
| 59 | Cl 20 | 0.0002 0.0200 −0.0000 | 0.53 | 2.599 | 11 |
| 60 | Cl 20 | 0.0011 0.0002 0.0200 | 0.65 | 3.143 | 11 |
| 61 | Cl 21 | 0.0200 −0.0000 0.0000 | 0.66 | 3.292 | 11 |
| 62 | Cl 21 | 0.0002 0.0200 −0.0000 | 0.63 | 3.108 | 10 |
| 63 | Cl 21 | 0.0011 0.0002 0.0200 | 0.70 | 3.477 | 11 |
| 64 | Cl 22 | 0.0200 −0.0000 0.0000 | 0.61 | 3.116 | 11 |
| 65 | Cl 22 | 0.0002 0.0200 −0.0000 | 0.58 | 2.856 | 12 |
| 66 | Cl 22 | 0.0011 0.0002 0.0200 | 0.58 | 2.926 | 11 |
| 67 | Cl 23 | 0.0200 −0.0000 0.0000 | 0.65 | 3.309 | 11 |
| 68 | Cl 23 | 0.0002 0.0200 −0.0000 | 0.61 | 2.997 | 10 |
| 69 | Cl 23 | 0.0011 0.0002 0.0200 | 0.63 | 3.147 | 10 |
| 70 | Cl 24 | 0.0200 −0.0000 0.0000 | 0.23 | 1.161 | 11 |
| 71 | Cl 24 | 0.0002 0.0200 −0.0000 | 0.66 | 3.359 | 11 |
| 72 | Cl 24 | 0.0011 0.0002 0.0200 | 1.29 | 6.413 | 11 |
| 73 | Cl 25 | 0.0200 −0.0000 0.0000 | 0.77 | 3.865 | 11 |
| 74 | Cl 25 | 0.0002 0.0200 −0.0000 | 0.66 | 3.348 | 11 |
| 75 | Cl 25 | 0.0011 0.0002 0.0200 | 0.83 | 4.178 | 11 |
| 76 | Cl 26 | 0.0200 −0.0000 0.0000 | 0.24 | 1.168 | 11 |
| 77 | Cl 26 | 0.0002 0.0200 −0.0000 | 0.48 | 2.706 | 11 |
| 78 | Cl 26 | 0.0011 0.0002 0.0200 | 1.26 | 5.970 | 11 |
| 79 | Cl 27 | 0.0200 −0.0000 0.0000 | 0.59 | 2.969 | 11 |
| 80 | Cl 27 | 0.0002 0.0200 −0.0000 | 0.52 | 2.630 | 11 |
| 81 | Cl 27 | 0.0011 0.0002 0.0200 | 0.64 | 3.222 | 11 |
| 82 | Cl 28 | 0.0200 −0.0000 0.0000 | 0.60 | 2.989 | 11 |
| 83 | Cl 28 | 0.0002 0.0200 −0.0000 | 0.54 | 2.736 | 10 |
| 84 | Cl 28 | 0.0011 0.0002 0.0200 | 0.63 | 3.158 | 11 |
| 85 | Cl 29 | 0.0200 −0.0000 0.0000 | 0.61 | 3.010 | 11 |
| 86 | Cl 29 | 0.0002 0.0200 −0.0000 | 0.59 | 2.875 | 11 |
| 87 | Cl 29 | 0.0011 0.0002 0.0200 | 0.49 | 2.420 | 11 |
| 88 | Cl 30 | 0.0200 −0.0000 0.0000 | 0.78 | 3.901 | 11 |
| 89 | Cl 30 | 0.0002 0.0200 −0.0000 | 0.73 | 3.641 | 11 |
| 90 | Cl 30 | 0.0011 0.0002 0.0200 | 0.76 | 3.849 | 11 |
| 91 | Cl 31 | 0.0200 −0.0000 0.0000 | 0.59 | 2.911 | 11 |
| 92 | Cl 31 | 0.0002 0.0200 −0.0000 | 0.57 | 2.898 | 10 |
| 93 | Cl 31 | 0.0011 0.0002 0.0200 | 0.45 | 2.236 | 11 |
| 94 | Cl 32 | 0.0200 −0.0000 0.0000 | 0.71 | 3.621 | 10 |
| 95 | Cl 32 | 0.0002 0.0200 −0.0000 | 0.62 | 3.145 | 11 |
| 96 | Cl 32 | 0.0011 0.0002 0.0200 | 0.67 | 3.297 | 11 |
| 97 | Cl 33 | 0.0200 −0.0000 0.0000 | 0.23 | 1.161 | 11 |
| 98 | Cl 33 | 0.0002 0.0200 −0.0000 | 0.63 | 3.083 | 11 |
| 99 | Cl 33 | 0.0011 0.0002 0.0200 | 1.10 | 5.553 | 11 |
| 100 | As 34 | 0.0200 −0.0000 0.0000 | 1.84 | 8.857 | 11 |
| 101 | As 34 | 0.0002 0.0200 −0.0000 | 1.96 | 9.340 | 11 |
| 102 | As 34 | 0.0011 0.0002 0.0200 | 1.02 | 4.877 | 11 |
| 103 | As 35 | 0.0200 −0.0000 0.0000 | 1.67 | 8.308 | 11 |
| 104 | As 35 | 0.0002 0.0200 −0.0000 | 2.04 | 9.962 | 11 |
| 105 | As 35 | 0.0011 0.0002 0.0200 | 0.96 | 4.128 | 11 |
| 106 | As 36 | 0.0200 −0.0000 0.0000 | 2.28 | 11.213 | 11 |
| 107 | As 36 | 0.0002 0.0200 −0.0000 | 2.11 | 10.340 | 11 |
| 108 | As 36 | 0.0011 0.0002 0.0200 | 0.91 | 5.120 | 11 |
| 109 | As 37 | 0.0200 −0.0000 0.0000 | 1.34 | 6.716 | 11 |
| 110 | As 37 | 0.0002 0.0200 −0.0000 | 2.15 | 10.617 | 11 |
| 111 | As 37 | 0.0011 0.0002 0.0200 | 1.13 | 5.052 | 11 |
| 112 | As 38 | 0.0200 −0.0000 0.0000 | 1.89 | 9.764 | 11 |
| 113 | As 38 | 0.0002 0.0200 −0.0000 | 1.35 | 7.589 | 11 |
| 114 | As 38 | 0.0011 0.0002 0.0200 | 1.05 | 5.606 | 12 |
| 115 | As 39 | 0.0200 −0.0000 0.0000 | 1.51 | 7.103 | 11 |
| 116 | As 39 | 0.0002 0.0200 −0.0000 | 1.81 | 9.597 | 11 |
| 117 | As 39 | 0.0011 0.0002 0.0200 | 0.65 | 4.091 | 10 |
| 118 | Ba 40 | 0.0200 −0.0000 0.0000 | 0.90 | 4.503 | 10 |
| 119 | Ba 40 | 0.0002 0.0200 −0.0000 | 0.90 | 4.482 | 11 |
| 120 | Ba 40 | 0.0011 0.0002 0.0200 | 1.05 | 5.116 | 11 |
| 121 | Ba 41 | 0.0200 −0.0000 0.0000 | 0.80 | 4.002 | 11 |
| 122 | Ba 41 | 0.0002 0.0200 −0.0000 | 0.93 | 4.738 | 10 |
| 123 | Ba 41 | 0.0011 0.0002 0.0200 | 0.78 | 3.908 | 11 |
| 124 | Ba 42 | 0.0200 −0.0000 0.0000 | 0.42 | 2.057 | 12 |
| 125 | Ba 42 | 0.0002 0.0200 −0.0000 | 0.56 | 2.838 | 11 |
| 126 | Ba 42 | 0.0011 0.0002 0.0200 | 0.48 | 2.459 | 11 |
| 127 | Ba 43 | 0.0200 −0.0000 0.0000 | 0.69 | 3.582 | 10 |
| 128 | Ba 43 | 0.0002 0.0200 −0.0000 | 0.79 | 4.085 | 11 |
| 129 | Ba 43 | 0.0011 0.0002 0.0200 | 1.19 | 6.267 | 11 |
| 130 | Ba 44 | 0.0200 −0.0000 0.0000 | 0.81 | 4.083 | 10 |
| 131 | Ba 44 | 0.0002 0.0200 −0.0000 | 0.89 | 4.335 | 11 |
| 132 | Ba 44 | 0.0011 0.0002 0.0200 | 0.93 | 4.712 | 11 |
| 133 | Ba 45 | 0.0200 −0.0000 0.0000 | 0.91 | 4.492 | 11 |
| 134 | Ba 45 | 0.0002 0.0200 −0.0000 | 0.90 | 4.513 | 10 |
| 135 | Ba 45 | 0.0011 0.0002 0.0200 | 1.02 | 5.140 | 11 |
| 136 | Ba 46 | 0.0200 −0.0000 0.0000 | 0.59 | 3.090 | 11 |
| 137 | Ba 46 | 0.0002 0.0200 −0.0000 | 1.01 | 4.905 | 10 |
| 138 | Ba 46 | 0.0011 0.0002 0.0200 | 0.94 | 4.896 | 10 |
| 139 | Ba 47 | 0.0200 −0.0000 0.0000 | 0.59 | 2.884 | 11 |
| 140 | Ba 47 | 0.0002 0.0200 −0.0000 | 0.98 | 4.950 | 11 |
| 141 | Ba 47 | 0.0011 0.0002 0.0200 | 0.93 | 4.467 | 11 |
| 142 | Ba 48 | 0.0200 −0.0000 0.0000 | 0.81 | 4.021 | 10 |
| 143 | Ba 48 | 0.0002 0.0200 −0.0000 | 0.90 | 4.516 | 10 |
| 144 | Ba 48 | 0.0011 0.0002 0.0200 | 0.90 | 4.405 | 11 |
| 145 | Ba 49 | 0.0200 −0.0000 0.0000 | 0.86 | 4.234 | 11 |
| 146 | Ba 49 | 0.0002 0.0200 −0.0000 | 0.97 | 4.661 | 11 |
| 147 | Ba 49 | 0.0011 0.0002 0.0200 | 0.90 | 4.561 | 11 |
| 148 | Ba 50 | 0.0200 −0.0000 0.0000 | 0.41 | 2.029 | 11 |
| 149 | Ba 50 | 0.0002 0.0200 −0.0000 | 0.65 | 3.076 | 11 |
| 150 | Ba 50 | 0.0011 0.0002 0.0200 | 0.60 | 2.993 | 11 |
| 151 | Ba 51 | 0.0200 −0.0000 0.0000 | 0.82 | 4.069 | 10 |
| 152 | Ba 51 | 0.0002 0.0200 −0.0000 | 0.87 | 4.282 | 11 |
| 153 | Ba 51 | 0.0011 0.0002 0.0200 | 1.21 | 5.980 | 11 |
| 154 | Be 1 | −0.0200 0.0000 −0.0000 | 1.54 | 6.821 | 10 |
| 155 | Be 1 | −0.0002 −0.0200 0.0000 | 1.67 | 9.437 | 11 |
| 156 | Be 1 | −0.0011 −0.0002 −0.0200 | 1.09 | 5.079 | 11 |
| 157 | Be 2 | −0.0200 0.0000 −0.0000 | 1.44 | 7.254 | 11 |
| 158 | Be 2 | −0.0002 −0.0200 0.0000 | 2.29 | 11.184 | 11 |
| 159 | Be 2 | −0.0011 −0.0002 −0.0200 | 0.81 | 4.443 | 11 |
| 160 | Mg 3 | −0.0200 0.0000 −0.0000 | 0.96 | 4.671 | 11 |
| 161 | Mg 3 | −0.0002 −0.0200 0.0000 | 0.94 | 4.554 | 11 |
| 162 | Mg 3 | −0.0011 −0.0002 −0.0200 | 1.72 | 8.335 | 11 |
| 163 | Mg 4 | −0.0200 0.0000 −0.0000 | 1.31 | 6.462 | 11 |
| 164 | Mg 4 | −0.0002 −0.0200 0.0000 | 1.04 | 5.282 | 10 |
| 165 | Mg 4 | −0.0011 −0.0002 −0.0200 | 1.02 | 5.111 | 12 |
| 166 | Mg 5 | −0.0200 0.0000 −0.0000 | 0.95 | 4.729 | 10 |
| 167 | Mg 5 | −0.0002 −0.0200 0.0000 | 1.41 | 6.424 | 11 |
| 168 | Mg 5 | −0.0011 −0.0002 −0.0200 | 1.55 | 7.618 | 12 |
| 169 | Mg 6 | −0.0200 0.0000 −0.0000 | 1.03 | 4.880 | 11 |
| 170 | Mg 6 | −0.0002 −0.0200 0.0000 | 1.06 | 5.364 | 11 |
| 171 | Mg 6 | −0.0011 −0.0002 −0.0200 | 1.55 | 7.636 | 11 |
| 172 | Mg 7 | −0.0200 0.0000 −0.0000 | 1.23 | 6.761 | 12 |
| 173 | Mg 7 | −0.0002 −0.0200 0.0000 | 1.02 | 4.481 | 11 |
| 174 | Mg 7 | −0.0011 −0.0002 −0.0200 | 1.14 | 6.345 | 12 |
| 175 | Mg 8 | −0.0200 0.0000 −0.0000 | 0.97 | 5.064 | 11 |
| 176 | Mg 8 | −0.0002 −0.0200 0.0000 | 1.29 | 6.537 | 11 |
| 177 | Mg 8 | −0.0011 −0.0002 −0.0200 | 1.40 | 7.120 | 12 |
| 178 | Mg 9 | −0.0200 0.0000 −0.0000 | 1.04 | 5.116 | 11 |
| 179 | Mg 9 | −0.0002 −0.0200 0.0000 | 1.09 | 5.977 | 10 |
| 180 | Mg 9 | −0.0011 −0.0002 −0.0200 | 1.40 | 6.823 | 10 |
| 181 | Cl 10 | −0.0200 0.0000 −0.0000 | 0.55 | 2.661 | 11 |
| 182 | Cl 10 | −0.0002 −0.0200 0.0000 | 0.60 | 2.853 | 11 |
| 183 | Cl 10 | −0.0011 −0.0002 −0.0200 | 0.70 | 3.443 | 11 |
| 184 | Cl 11 | −0.0200 0.0000 −0.0000 | 0.54 | 2.716 | 10 |
| 185 | Cl 11 | −0.0002 −0.0200 0.0000 | 0.61 | 3.193 | 11 |
| 186 | Cl 11 | −0.0011 −0.0002 −0.0200 | 0.38 | 1.903 | 11 |
| 187 | Cl 12 | −0.0200 0.0000 −0.0000 | 0.58 | 2.899 | 10 |
| 188 | Cl 12 | −0.0002 −0.0200 0.0000 | 0.57 | 2.877 | 11 |
| 189 | Cl 12 | −0.0011 −0.0002 −0.0200 | 0.45 | 2.291 | 10 |
| 190 | Cl 13 | −0.0200 0.0000 −0.0000 | 0.61 | 2.982 | 11 |
| 191 | Cl 13 | −0.0002 −0.0200 0.0000 | 0.54 | 2.705 | 11 |
| 192 | Cl 13 | −0.0011 −0.0002 −0.0200 | 0.67 | 3.316 | 12 |
| 193 | Cl 14 | −0.0200 0.0000 −0.0000 | 0.59 | 2.902 | 11 |
| 194 | Cl 14 | −0.0002 −0.0200 0.0000 | 0.57 | 2.988 | 11 |
| 195 | Cl 14 | −0.0011 −0.0002 −0.0200 | 0.47 | 2.400 | 11 |
| 196 | Cl 15 | −0.0200 0.0000 −0.0000 | 0.72 | 3.603 | 11 |
| 197 | Cl 15 | −0.0002 −0.0200 0.0000 | 0.58 | 2.845 | 10 |
| 198 | Cl 15 | −0.0011 −0.0002 −0.0200 | 0.69 | 3.526 | 11 |
| 199 | Cl 16 | −0.0200 0.0000 −0.0000 | 0.63 | 2.947 | 11 |
| 200 | Cl 16 | −0.0002 −0.0200 0.0000 | 0.55 | 2.796 | 11 |
| 201 | Cl 16 | −0.0011 −0.0002 −0.0200 | 1.03 | 5.344 | 11 |
| 202 | Cl 17 | −0.0200 0.0000 −0.0000 | 0.56 | 2.961 | 10 |
| 203 | Cl 17 | −0.0002 −0.0200 0.0000 | 0.40 | 1.992 | 11 |
| 204 | Cl 17 | −0.0011 −0.0002 −0.0200 | 1.10 | 5.402 | 10 |
| 205 | Cl 18 | −0.0200 0.0000 −0.0000 | 0.65 | 3.311 | 11 |
| 206 | Cl 18 | −0.0002 −0.0200 0.0000 | 0.63 | 3.171 | 10 |
| 207 | Cl 18 | −0.0011 −0.0002 −0.0200 | 0.74 | 3.665 | 11 |
| 208 | Cl 19 | −0.0200 0.0000 −0.0000 | 0.23 | 1.082 | 11 |
| 209 | Cl 19 | −0.0002 −0.0200 0.0000 | 0.41 | 2.108 | 11 |
| 210 | Cl 19 | −0.0011 −0.0002 −0.0200 | 1.39 | 6.910 | 10 |
| 211 | Cl 20 | −0.0200 0.0000 −0.0000 | 0.60 | 3.034 | 11 |
| 212 | Cl 20 | −0.0002 −0.0200 0.0000 | 0.51 | 2.599 | 11 |
| 213 | Cl 20 | −0.0011 −0.0002 −0.0200 | 0.62 | 3.175 | 10 |
| 214 | Cl 21 | −0.0200 0.0000 −0.0000 | 0.66 | 3.302 | 10 |
| 215 | Cl 21 | −0.0002 −0.0200 0.0000 | 0.60 | 3.071 | 11 |
| 216 | Cl 21 | −0.0011 −0.0002 −0.0200 | 0.70 | 3.489 | 11 |
| 217 | Cl 22 | −0.0200 0.0000 −0.0000 | 0.64 | 3.136 | 10 |
| 218 | Cl 22 | −0.0002 −0.0200 0.0000 | 0.57 | 2.857 | 11 |
| 219 | Cl 22 | −0.0011 −0.0002 −0.0200 | 0.59 | 2.914 | 11 |
| 220 | Cl 23 | −0.0200 0.0000 −0.0000 | 0.68 | 3.322 | 11 |
| 221 | Cl 23 | −0.0002 −0.0200 0.0000 | 0.60 | 3.011 | 11 |
| 222 | Cl 23 | −0.0011 −0.0002 −0.0200 | 0.62 | 3.126 | 11 |
| 223 | Cl 24 | −0.0200 0.0000 −0.0000 | 0.23 | 1.131 | 11 |
| 224 | Cl 24 | −0.0002 −0.0200 0.0000 | 0.66 | 3.247 | 11 |
| 225 | Cl 24 | −0.0011 −0.0002 −0.0200 | 1.37 | 6.877 | 11 |
| 226 | Cl 25 | −0.0200 0.0000 −0.0000 | 0.77 | 3.833 | 11 |
| 227 | Cl 25 | −0.0002 −0.0200 0.0000 | 0.68 | 3.329 | 11 |
| 228 | Cl 25 | −0.0011 −0.0002 −0.0200 | 0.82 | 4.082 | 11 |
| 229 | Cl 26 | −0.0200 0.0000 −0.0000 | 0.23 | 1.205 | 11 |
| 230 | Cl 26 | −0.0002 −0.0200 0.0000 | 0.62 | 2.804 | 10 |
| 231 | Cl 26 | −0.0011 −0.0002 −0.0200 | 1.05 | 5.613 | 11 |
| 232 | Cl 27 | −0.0200 0.0000 −0.0000 | 0.61 | 2.979 | 11 |
| 233 | Cl 27 | −0.0002 −0.0200 0.0000 | 0.53 | 2.615 | 11 |
| 234 | Cl 27 | −0.0011 −0.0002 −0.0200 | 0.66 | 3.252 | 11 |
| 235 | Cl 28 | −0.0200 0.0000 −0.0000 | 0.60 | 2.994 | 11 |
| 236 | Cl 28 | −0.0002 −0.0200 0.0000 | 0.55 | 2.711 | 11 |
| 237 | Cl 28 | −0.0011 −0.0002 −0.0200 | 0.64 | 3.202 | 11 |
| 238 | Cl 29 | −0.0200 0.0000 −0.0000 | 0.60 | 2.993 | 11 |
| 239 | Cl 29 | −0.0002 −0.0200 0.0000 | 0.56 | 2.883 | 11 |
| 240 | Cl 29 | −0.0011 −0.0002 −0.0200 | 0.48 | 2.422 | 11 |
| 241 | Cl 30 | −0.0200 0.0000 −0.0000 | 0.79 | 3.933 | 11 |
| 242 | Cl 30 | −0.0002 −0.0200 0.0000 | 0.73 | 3.661 | 11 |
| 243 | Cl 30 | −0.0011 −0.0002 −0.0200 | 0.79 | 3.927 | 10 |
| 244 | Cl 31 | −0.0200 0.0000 −0.0000 | 0.58 | 2.936 | 11 |
| 245 | Cl 31 | −0.0002 −0.0200 0.0000 | 0.58 | 2.884 | 11 |
| 246 | Cl 31 | −0.0011 −0.0002 −0.0200 | 0.45 | 2.266 | 10 |
| 247 | Cl 32 | −0.0200 0.0000 −0.0000 | 0.74 | 3.619 | 11 |
| 248 | Cl 32 | −0.0002 −0.0200 0.0000 | 0.64 | 3.163 | 11 |
| 249 | Cl 32 | −0.0011 −0.0002 −0.0200 | 0.65 | 3.289 | 11 |
| 250 | Cl 33 | −0.0200 0.0000 −0.0000 | 0.23 | 1.103 | 11 |
| 251 | Cl 33 | −0.0002 −0.0200 0.0000 | 0.64 | 3.213 | 11 |
| 252 | Cl 33 | −0.0011 −0.0002 −0.0200 | 1.05 | 5.199 | 10 |
| 253 | As 34 | −0.0200 0.0000 −0.0000 | 1.68 | 8.845 | 11 |
| 254 | As 34 | −0.0002 −0.0200 0.0000 | 1.76 | 9.270 | 11 |
| 255 | As 34 | −0.0011 −0.0002 −0.0200 | 0.92 | 4.823 | 10 |
| 256 | As 35 | −0.0200 0.0000 −0.0000 | 1.62 | 8.189 | 10 |
| 257 | As 35 | −0.0002 −0.0200 0.0000 | 1.97 | 10.086 | 11 |
| 258 | As 35 | −0.0011 −0.0002 −0.0200 | 0.68 | 4.095 | 10 |
| 259 | As 36 | −0.0200 0.0000 −0.0000 | 2.15 | 10.899 | 11 |
| 260 | As 36 | −0.0002 −0.0200 0.0000 | 2.05 | 10.402 | 11 |
| 261 | As 36 | −0.0011 −0.0002 −0.0200 | 1.13 | 5.009 | 11 |
| 262 | As 37 | −0.0200 0.0000 −0.0000 | 1.40 | 7.016 | 12 |
| 263 | As 37 | −0.0002 −0.0200 0.0000 | 2.09 | 10.538 | 11 |
| 264 | As 37 | −0.0011 −0.0002 −0.0200 | 0.91 | 5.139 | 11 |
| 265 | As 38 | −0.0200 0.0000 −0.0000 | 2.00 | 9.705 | 11 |
| 266 | As 38 | −0.0002 −0.0200 0.0000 | 1.64 | 7.401 | 10 |
| 267 | As 38 | −0.0011 −0.0002 −0.0200 | 1.19 | 5.591 | 11 |
| 268 | As 39 | −0.0200 0.0000 −0.0000 | 1.33 | 6.995 | 11 |
| 269 | As 39 | −0.0002 −0.0200 0.0000 | 2.05 | 9.715 | 11 |
| 270 | As 39 | −0.0011 −0.0002 −0.0200 | 0.98 | 4.108 | 11 |
| 271 | Ba 40 | −0.0200 0.0000 −0.0000 | 0.90 | 4.485 | 11 |
| 272 | Ba 40 | −0.0002 −0.0200 0.0000 | 0.90 | 4.502 | 11 |
| 273 | Ba 40 | −0.0011 −0.0002 −0.0200 | 1.00 | 5.113 | 10 |
| 274 | Ba 41 | −0.0200 0.0000 −0.0000 | 0.80 | 3.989 | 11 |
| 275 | Ba 41 | −0.0002 −0.0200 0.0000 | 0.96 | 4.725 | 11 |
| 276 | Ba 41 | −0.0011 −0.0002 −0.0200 | 0.79 | 3.943 | 11 |
| 277 | Ba 42 | −0.0200 0.0000 −0.0000 | 0.41 | 2.098 | 11 |
| 278 | Ba 42 | −0.0002 −0.0200 0.0000 | 0.58 | 2.842 | 11 |
| 279 | Ba 42 | −0.0011 −0.0002 −0.0200 | 0.49 | 2.382 | 11 |
| 280 | Ba 43 | −0.0200 0.0000 −0.0000 | 0.74 | 3.530 | 10 |
| 281 | Ba 43 | −0.0002 −0.0200 0.0000 | 0.84 | 4.096 | 10 |
| 282 | Ba 43 | −0.0011 −0.0002 −0.0200 | 1.32 | 6.310 | 11 |
| 283 | Ba 44 | −0.0200 0.0000 −0.0000 | 0.81 | 4.067 | 11 |
| 284 | Ba 44 | −0.0002 −0.0200 0.0000 | 0.86 | 4.376 | 10 |
| 285 | Ba 44 | −0.0011 −0.0002 −0.0200 | 0.95 | 4.719 | 10 |
| 286 | Ba 45 | −0.0200 0.0000 −0.0000 | 0.89 | 4.480 | 10 |
| 287 | Ba 45 | −0.0002 −0.0200 0.0000 | 0.90 | 4.500 | 10 |
| 288 | Ba 45 | −0.0011 −0.0002 −0.0200 | 1.04 | 5.156 | 11 |
| 289 | Ba 46 | −0.0200 0.0000 −0.0000 | 0.64 | 3.067 | 11 |
| 290 | Ba 46 | −0.0002 −0.0200 0.0000 | 0.96 | 4.891 | 11 |
| 291 | Ba 46 | −0.0011 −0.0002 −0.0200 | 1.01 | 4.855 | 11 |
| 292 | Ba 47 | −0.0200 0.0000 −0.0000 | 0.57 | 2.880 | 11 |
| 293 | Ba 47 | −0.0002 −0.0200 0.0000 | 1.00 | 4.972 | 11 |
| 294 | Ba 47 | −0.0011 −0.0002 −0.0200 | 0.86 | 4.474 | 11 |
| 295 | Ba 48 | −0.0200 0.0000 −0.0000 | 0.81 | 4.027 | 10 |
| 296 | Ba 48 | −0.0002 −0.0200 0.0000 | 0.91 | 4.510 | 10 |
| 297 | Ba 48 | −0.0011 −0.0002 −0.0200 | 0.87 | 4.412 | 10 |
| 298 | Ba 49 | −0.0200 0.0000 −0.0000 | 0.84 | 4.249 | 12 |
| 299 | Ba 49 | −0.0002 −0.0200 0.0000 | 0.91 | 4.701 | 10 |
| 300 | Ba 49 | −0.0011 −0.0002 −0.0200 | 0.93 | 4.583 | 10 |
| 301 | Ba 50 | −0.0200 0.0000 −0.0000 | 0.41 | 2.049 | 10 |
| 302 | Ba 50 | −0.0002 −0.0200 0.0000 | 0.60 | 3.140 | 11 |
| 303 | Ba 50 | −0.0011 −0.0002 −0.0200 | 0.62 | 3.063 | 11 |
| 304 | Ba 51 | −0.0200 0.0000 −0.0000 | 0.81 | 4.074 | 11 |
| 305 | Ba 51 | −0.0002 −0.0200 0.0000 | 0.83 | 4.218 | 11 |
| 306 | Ba 51 | −0.0011 −0.0002 −0.0200 | 1.18 | 5.962 | 11 |

## The run that the report quotes

```
DAV:   5    -0.703049958468E+03    0.36825E-04   -0.37076E-03  3296   0.237E-01    0.235E-01
DAV:   6    -0.703049762997E+03    0.19547E-03   -0.10990E-03  2640   0.881E-02    0.882E-02
DAV:   7    -0.703049791916E+03   -0.28918E-04   -0.38440E-04  2816   0.566E-02    0.458E-02
DAV:   8    -0.703049782376E+03    0.95396E-05   -0.73802E-05  2960   0.304E-02    0.360E-02
DAV:   9    -0.703049771024E+03    0.11352E-04   -0.51910E-05  2752   0.192E-02    0.154E-02
DAV:  10    -0.703049769157E+03    0.18670E-05   -0.13253E-05  2464   0.133E-02    0.565E-03
DAV:  11    -0.703049768783E+03    0.37417E-06   -0.83390E-06  2168   0.848E-03
   1 F= -.70304977E+03 E0= -.70304977E+03  d E =-.218386E-33
```

```
  FREE ENERGIE OF THE ION-ELECTRON SYSTEM (eV)
  ---------------------------------------------------
  free  energy   TOTEN  =      -703.04976878 eV

  energy  without entropy=     -703.04976878  energy(sigma->0) =     -703.04976878
 POSITION                                       TOTAL-FORCE (eV/Angst)
 -----------------------------------------------------------------------------------
      2.55110      1.28914      8.99835         0.010610     -0.013494      0.003129
      3.65437      3.20627      8.65205         0.053085      0.052744     -0.004368
      2.44229      8.95394     10.04366         0.002308      0.001587      0.003071
      7.15525      9.19440      8.02029        -0.000638      0.000722      0.000168
      3.57003     10.66923      7.72163         0.000590      0.005177      0.001277
      5.88471     11.63723      9.53953         0.001614     -0.000763      0.000906
      7.48186      4.88487      8.17764         0.065894      0.003507     -0.016068
      4.18139      7.27519      7.70470         0.011096     -0.018877      0.004774
      2.80844      5.54991      9.92035         0.038486     -0.012740     -0.020366
      6.54267     10.03993      5.77169         0.001354      0.000752      0.000692
      7.20146      6.32893     12.28731         0.000443     -0.000259      0.001128
      2.71207      8.64588      2.07705         0.000167      0.000047     -0.000470
      7.23516      4.20432     16.90138         0.000518      0.000075      0.000225
      7.26761      7.72072     15.71982         0.000446     -0.000826     -0.000637
      2.69901      1.69587      4.12812        -0.000106     -0.000775     -0.000984
      3.69973      6.16343     12.05569         0.001548     -0.000838     -0.005225
      2.74700     10.12443      5.54635        -0.001770     -0.000419     -0.000138
      6.33776      5.16893      2.97253        -0.000949      0.000353      0.000194
      5.38767      0.54252     11.78971         0.000792     -0.000894      0.001576
      3.72922      4.20768     16.91673        -0.000262     -0.000096     -0.000850
      3.84035     11.17579     14.72690        -0.000138     -0.000989      0.000090
      7.32273     11.10003     14.58956         0.000822     -0.000815      0.000355
      2.70152      5.19547      3.06225         0.000442      0.000692     -0.001024
      2.24423      9.22326     12.37661         0.000128      0.000082      0.000737
      6.12590      1.65892      3.98670        -0.000060      0.000139      0.000016
      0.74299      4.21359      5.91223         0.006976      0.001597     -0.009622
      2.68698      0.38457      0.85146         0.000491     -0.000321      0.000294
      6.29649      0.36296      0.80948        -0.000249     -0.000493      0.000017
      3.78425      7.68725     15.62243        -0.000162     -0.000561     -0.000587
      7.46554      2.84376     13.75405         0.001252     -0.000783      0.000783
      6.36972      8.65316      2.09162        -0.000452      0.000511     -0.000111
      3.72416      2.98393     13.61637        -0.000511      0.000445     -0.000165
      4.77937      7.14531      5.38939        -0.002026      0.001357     -0.002889
      1.35359     11.25122      9.20730        -0.004956     -0.003518     -0.001251
      1.59738      7.19318      8.22026         0.014786     -0.009341     -0.004415
      4.95174      4.93614      8.49898        -0.226161     -0.024205      0.040237
      4.42885      1.34292      7.75903        -0.003802      0.000228     -0.007795
      4.96240      9.17451      9.35800         0.004966      0.011256      0.004597
      1.68242      3.15859      9.78379         0.017568      0.011482      0.001996
      5.48161      1.74129     15.86202        -0.000321      0.000110     -0.000699
      4.55742     10.94952      3.11144        -0.000061      0.000431     -0.000486
      5.49440      8.84197     13.19324         0.000380      0.000385      0.000682
      0.72263      1.06671      6.33403         0.000521      0.003100      0.001294
      4.52169      6.37920      0.77847        -0.000057     -0.000595      0.000609
      0.93725      2.84639      1.83590        -0.000000     -0.000020      0.000691
      4.53349      4.00039      5.25856         0.004722      0.000836      0.003098
      1.97922      0.61906     12.48104         0.000482     -0.000621     -0.000343
      1.97239      9.97157     16.90470        -0.000295      0.000160      0.000243
      1.91336      5.41070     14.59986        -0.001181     -0.001437      0.001253
      0.93604      7.38109      4.44720         0.000159     -0.002346     -0.001018
      5.75027      3.79122     11.47161         0.001509     -0.001746      0.005383
 -----------------------------------------------------------------------------------
    total drift:                                0.000152     -0.001115     -0.000040
```

## Frequencies at the wave vectors that the supercell holds, in THz
